# Thermal expansion and heat capacity: K7Na7Tl7Ag7Hg8O18, polymorph S17

The nominal charges in K7Na7Tl7Ag7Hg8O18 are K +1, Na +1, Tl +1, Ag +1, Hg +1 and O -2.

Thermal expansion and heat capacity of polymorph S17, from harmonic phonons in the learned potential
| At 300 K | Value | Error bar | The bar covers |
| --- | --- | --- | --- |
| Volume expansion, first order (10⁻⁶/K) | 58.4 | ±11.8 | supercell, mesh and strain; the two theories |
| Volume expansion, quasi-harmonic over volume (10⁻⁶/K) | 70.1 | ±11.7 | the two theories; the fit's range |
| Grüneisen parameter, αBV/Cv | 1.15 | ±0.23 | supercell, mesh and strain; the two theories |
| Cp (J/(K mol of atoms)) | 23.15 | ±0.19 | supercell, mesh and strain; the expansion's bar |
| Vibrational entropy (J/(K mol of atoms)) | 36.31 | ±0.01 | supercell, mesh and strain |
| Static bulk modulus (GPa) | 38.7 | ±0.1 | supercell, mesh and strain |
| Bulk modulus, quasi-harmonic over volume (GPa) | 33.2 | ±0.4 | the fit's range |
| Cp (J/(g K)) | 0.277 | ±0.002 | supercell, mesh and strain; the expansion's bar |
| Debye temperature of the hot limit, from the mean square frequency (K) | 440 | not calculated | nothing |

Linear expansion of S17 at 300 K, to first order (10⁻⁶/K)
| Run | Along a | Along b | Along c | Least principal value | Middle | Greatest |
| --- | --- | --- | --- | --- | --- | --- |
| Main | 13.5 | 16.9 | 25.0 | 13.3 | 15.9 | 29.1 |
| Repeated with other settings | 15.6 | 16.9 | 25.3 | 13.0 | 17.7 | 29.0 |

Against temperature
| T (K) | Volume expansion, first order (10⁻⁶/K) | Volume expansion, quasi-harmonic over volume (10⁻⁶/K) | Cp, first order (J/(g K)) | Bulk modulus, quasi-harmonic over volume (GPa) |
| --- | --- | --- | --- | --- |
| 100 | 40.8 | 44.6 | 0.183 | 36.7 |
| 200 | 54.0 | 61.4 | 0.251 | 35.0 |
| 300 | 58.4 | 70.1 | 0.277 | 33.2 |
| 400 | 60.2 | 76.9 | 0.290 | 31.3 |
| 600 | 61.7 | 91.0 | 0.303 | 27.3 |
| 900 | 62.3 | none | 0.314 | none |

Sources of the error bar on the first-order volume expansion of S17, added in quadrature
| Source | Arithmetic | Change (10⁻⁶/K) |
| --- | --- | --- |
| supercell, mesh and strain | 59.70 − 58.38 | 1.32 |
| the two theories | 70.07 − 58.38 | 11.69 |

Limits and warnings
No bar covers anharmonicity beyond the quasi-harmonic level or the functional's error.
In S17 46% of the rms force at 600 K isn't harmonic, so its values at that temperature and above are rough.
For Ag in S17 41% of the rms force isn't harmonic at 300 K, so that element's motion is rough from there.
No separate long-range electric term is added to the phonons, so the splitting of longitudinal from transverse optical modes is missing at Γ and rough near it.
Values above room temperature assume that the phase survives.

Wall time and hardware
The relaxation and the phonons at rest, under strain and at each volume, with their tests, in the learned potential, for S17 (54 atoms in the cell): 369 s on one H100 and 20 CPU cores, both shared with up to five other calculations.
